# A search under pressure: Au5I4Cl

DFT here is VASP in r²SCAN+rVV10.

S1073 at 5 GPa, as DFT relaxed it:
C2/m; a 26.716, b 3.903, c 9.636, α 90.0, β 90.3, γ 90.0
Au 4i 0.445 0.500 0.819
Au 4i 0.108 0.500 0.368
Au 4i 0.111 0.500 0.064
Au 4i 0.283 0.000 0.575
Au 4i 0.163 0.000 0.243
I 4i 0.370 0.500 0.120
I 4i 0.234 0.500 0.157
I 4i 0.487 0.000 0.201
I 4i 0.071 0.000 0.529
Cl 4i 0.316 0.000 0.354
Au has 2 I/Cl at 2.30–2.83 Å.

VASP's OSZICAR for S1073 at 5 GPa, and the stress from its OUTCAR, to which the script adds a correction for the finite basis (the Pulay stress):
       N       E                     dE             d eps       ncg     rms          rms(c)
DAV:   1    -0.700572382283E+03   -0.70057E+03   -0.64716E+00 22184   0.206E+01    0.137E+01
DAV:   2    -0.700546943114E+03    0.25439E-01   -0.62438E-01 25624   0.996E+00    0.894E+00
DAV:   3    -0.700547374523E+03   -0.43141E-03   -0.16510E-01 29136   0.491E+00    0.374E+00
DAV:   4    -0.700547583153E+03   -0.20863E-03   -0.58855E-02 27736   0.261E+00    0.296E-01
DAV:   5    -0.700547335931E+03    0.24722E-03   -0.82871E-03 27844   0.912E-01    0.303E-01
DAV:   6    -0.700547274967E+03    0.60965E-04   -0.10936E-03 29920   0.268E-01    0.237E-01
DAV:   7    -0.700547217072E+03    0.57895E-04   -0.34282E-04 25796   0.202E-01    0.100E-01
DAV:   8    -0.700547229355E+03   -0.12283E-04   -0.14791E-04 22848   0.107E-01    0.566E-02
DAV:   9    -0.700547234205E+03   -0.48506E-05   -0.22772E-05 13096   0.422E-02
   1 F= -.70054723E+03 E0= -.70053659E+03  d E =-.212884E-01
  in kB      48.59649    49.62769    48.62801     0.00000    -0.00000     0.07764
  external pressure =       48.95 kB  Pullay stress =        0.00 kB

P1 at 5 GPa, as DFT relaxed it:
C2/m; a 33.084, b 3.958, c 7.674, α 90.0, β 93.4, γ 90.0
Au 4i 0.354 0.000 0.604
Au 4i 0.366 0.500 0.362
Au 4i 0.417 0.500 0.678
Au 4i 0.430 0.000 0.438
Au 4i 0.282 0.500 0.462
I 4i 0.351 0.000 0.130
I 4i 0.315 0.500 0.776
I 4i 0.469 0.500 0.280
I 4i 0.446 0.000 0.887
Cl 4i 0.262 0.500 0.169
Au has 2 I/Cl at 2.30–2.75 Å.

VASP's OSZICAR for P1 at 5 GPa, and the stress from its OUTCAR, to which the script adds a correction for the finite basis (the Pulay stress):
       N       E                     dE             d eps       ncg     rms          rms(c)
DAV:   1    -0.700369626736E+03   -0.70037E+03   -0.64155E+00 20248   0.195E+01    0.135E+01
DAV:   2    -0.700364300461E+03    0.53263E-02   -0.48600E-01 25912   0.656E+00    0.908E+00
DAV:   3    -0.700415636651E+03   -0.51336E-01   -0.59221E-01 27136   0.780E+00    0.345E+00
DAV:   4    -0.700362356461E+03    0.53280E-01   -0.56515E-01 26880   0.644E+00    0.970E-01
DAV:   5    -0.700358911455E+03    0.34450E-02   -0.58211E-02 24944   0.220E+00    0.490E-01
DAV:   6    -0.700359794401E+03   -0.88295E-03   -0.74315E-03 24368   0.680E-01    0.360E-01
DAV:   7    -0.700359446727E+03    0.34767E-03   -0.86884E-04 25392   0.274E-01    0.264E-01
DAV:   8    -0.700359305380E+03    0.14135E-03   -0.96459E-04 26568   0.188E-01    0.328E-01
DAV:   9    -0.700359374920E+03   -0.69540E-04   -0.66150E-04 25636   0.203E-01    0.314E-01
DAV:  10    -0.700359359351E+03    0.15569E-04   -0.95277E-05 20176   0.100E-01    0.300E-01
DAV:  11    -0.700359353540E+03    0.58112E-05   -0.60004E-06  8844   0.246E-02
   1 F= -.70035935E+03 E0= -.70035080E+03  d E =-.171153E-01
  in kB      50.20811    50.76961    50.35951     0.00000    -0.00000     0.28786
  external pressure =       50.45 kB  Pullay stress =        0.00 kB

S1498 at 5 GPa, as DFT relaxed it:
P1; a 8.981, b 10.445, c 11.781, α 103.2, β 100.9, γ 106.7
Au 0.435 0.615 0.048
Au 0.751 0.568 0.750
Au 0.461 0.503 0.790
Au 0.723 0.680 0.001
Au 0.236 0.422 0.257
Au 0.576 0.376 0.940
Au 0.285 0.312 0.981
Au 0.521 0.487 0.209
Au 0.055 0.237 0.446
Au 0.364 0.186 0.146
Au 0.075 0.119 0.195
Au 0.346 0.292 0.406
Au 0.849 0.024 0.646
Au 0.157 0.987 0.358
Au 0.866 0.905 0.403
Au 0.140 0.106 0.605
Au 0.634 0.809 0.841
Au 0.939 0.761 0.557
Au 0.645 0.694 0.595
Au 0.925 0.883 0.799
I 0.030 0.820 0.004
I 0.176 0.594 0.132
I 0.826 0.614 0.202
I 0.979 0.190 0.991
I 0.655 0.427 0.409
I 0.627 0.201 0.064
I 0.772 0.983 0.203
I 0.818 0.226 0.551
I 0.453 0.229 0.613
I 0.412 0.002 0.265
I 0.556 0.782 0.401
I 0.594 0.004 0.737
I 0.230 0.019 0.797
I 0.193 0.792 0.465
I 0.329 0.568 0.591
I 0.381 0.798 0.933
Cl 0.995 0.597 0.675
Cl 0.181 0.385 0.803
Cl 0.820 0.405 0.861
Cl 0.990 0.398 0.331
Au has 2 or 3 I/Cl at 2.48–3.25 Å.

VASP's OSZICAR for S1498 at 5 GPa, and the stress from its OUTCAR, to which the script adds a correction for the finite basis (the Pulay stress):
       N       E                     dE             d eps       ncg     rms          rms(c)
DAV:   1    -0.140045154383E+04   -0.14005E+04   -0.12540E+01 23216   0.204E+01    0.193E+01
DAV:   2    -0.140044326039E+04    0.82834E-02   -0.82901E-01 28392   0.562E+00    0.120E+01
DAV:   3    -0.140044205585E+04    0.12045E-02   -0.18365E-01 31080   0.266E+00    0.224E+00
DAV:   4    -0.140044283561E+04   -0.77975E-03   -0.26784E-02 26568   0.149E+00    0.501E-01
DAV:   5    -0.140044229211E+04    0.54349E-03   -0.48791E-03 28064   0.476E-01    0.416E-01
DAV:   6    -0.140044222885E+04    0.63257E-04   -0.11253E-03 29368   0.159E-01    0.252E-01
DAV:   7    -0.140044224733E+04   -0.18478E-04   -0.24299E-04 23080   0.130E-01    0.957E-02
DAV:   8    -0.140044226658E+04   -0.19251E-04   -0.14603E-04 15656   0.972E-02    0.426E-02
DAV:   9    -0.140044226791E+04   -0.13278E-05   -0.20085E-05 10544   0.431E-02
   1 F= -.14004423E+04 E0= -.14004174E+04  d E =-.497859E-01
  in kB      49.56265    49.15574    49.66553    -0.15351     0.69978     0.39535
  external pressure =       49.46 kB  Pullay stress =        0.00 kB

I at 5 GPa, as DFT relaxed it:
Cmce; a 6.595, b 4.288, c 9.447, α 90.0, β 90.0, γ 90.0
I 8f 0.500 0.180 0.622
I–I contacts of 2.78 Å.

VASP's OSZICAR for I at 5 GPa, and the stress from its OUTCAR, to which the script adds a correction for the finite basis (the Pulay stress):
       N       E                     dE             d eps       ncg     rms          rms(c)
DAV:   1    -0.970073781936E+02   -0.97007E+02   -0.90147E-01  5440   0.443E+00    0.271E+00
DAV:   2    -0.970073295059E+02    0.48688E-04   -0.31197E-02  5928   0.750E-01    0.207E+00
DAV:   3    -0.970065058310E+02    0.82367E-03   -0.61365E-03  5680   0.367E-01    0.243E-01
DAV:   4    -0.970064427300E+02    0.63101E-04   -0.88873E-04  5816   0.119E-01    0.488E-02
DAV:   5    -0.970064426652E+02    0.64820E-07   -0.36209E-05  6144   0.254E-02    0.346E-02
DAV:   6    -0.970064479507E+02   -0.52855E-05   -0.12509E-05  5872   0.174E-02    0.114E-02
DAV:   7    -0.970064496919E+02   -0.17413E-05   -0.32049E-06  5376   0.696E-03    0.432E-03
DAV:   8    -0.970064495891E+02    0.10280E-06   -0.16858E-07  3496   0.198E-03
   1 F= -.97006450E+02 E0= -.97006450E+02  d E =-.611306E-10
  in kB      49.84045    48.98829    49.94012     0.00000     0.00000     0.00000
  external pressure =       49.59 kB  Pullay stress =        0.00 kB

I3Cl at 5 GPa, as DFT relaxed it:
Pmmn (origin choice 1); a 6.344, b 8.837, c 4.321, α 90.0, β 90.0, γ 90.0
I 4e 0.000 0.753 0.758
I 2b 0.000 0.500 0.374
Cl 2a 0.000 0.000 0.119
I–Cl contacts of 2.68 Å; I–I contacts of 2.79 Å.

VASP's OSZICAR for I3Cl at 5 GPa, and the stress from its OUTCAR, to which the script adds a correction for the finite basis (the Pulay stress):
       N       E                     dE             d eps       ncg     rms          rms(c)
DAV:   1    -0.157915049465E+03   -0.15792E+03   -0.17533E+00  1676   0.665E+00    0.380E+00
DAV:   2    -0.157909819430E+03    0.52300E-02   -0.65235E-02  1876   0.115E+00    0.281E+00
DAV:   3    -0.157909432606E+03    0.38682E-03   -0.14647E-02  1824   0.480E-01    0.708E-01
DAV:   4    -0.157909355794E+03    0.76812E-04   -0.16757E-03  1924   0.213E-01    0.138E-01
DAV:   5    -0.157909377340E+03   -0.21546E-04   -0.39447E-04  1888   0.819E-02    0.787E-02
DAV:   6    -0.157909375201E+03    0.21389E-05   -0.44332E-05  1924   0.312E-02    0.448E-02
DAV:   7    -0.157909381125E+03   -0.59242E-05   -0.15740E-05  1796   0.194E-02    0.882E-03
DAV:   8    -0.157909380229E+03    0.89651E-06   -0.14150E-06   972   0.564E-03
   1 F= -.15790938E+03 E0= -.15790938E+03  d E =-.698890E-12
  in kB      49.86530    47.76447    49.91215     0.00000     0.00000     0.00000
  external pressure =       49.18 kB  Pullay stress =        0.00 kB

Au at 5 GPa, as DFT relaxed it:
Fm-3m; a 4.064, b 4.064, c 4.064, α 90.0, β 90.0, γ 90.0
Au 4a 0.000 0.000 0.000
Au has 12 neighbours at 2.87 Å.

VASP's OSZICAR for Au at 5 GPa, and the stress from its OUTCAR, to which the script adds a correction for the finite basis (the Pulay stress):
       N       E                     dE             d eps       ncg     rms          rms(c)
DAV:   1    -0.494329434199E+02   -0.49433E+02   -0.59741E-01  8000   0.126E+01    0.529E+00
DAV:   2    -0.494201929059E+02    0.12751E-01   -0.84456E-03  7880   0.175E+00    0.350E+00
DAV:   3    -0.494195465221E+02    0.64638E-03   -0.33655E-03  7928   0.841E-01    0.622E-01
DAV:   4    -0.494194252914E+02    0.12123E-03   -0.27904E-04  7480   0.449E-01    0.304E-02
DAV:   5    -0.494194349069E+02   -0.96155E-05   -0.14158E-05  6632   0.371E-02    0.183E-02
DAV:   6    -0.494194370590E+02   -0.21520E-05   -0.34239E-07  6376   0.140E-02    0.120E-03
DAV:   7    -0.494194371325E+02   -0.73490E-07   -0.80440E-08  3720   0.278E-03
   1 F= -.49419437E+02 E0= -.49418959E+02  d E =-.955955E-03
  in kB      51.37781    51.37781    51.37781     0.00000     0.00000    -0.00000
  external pressure =       51.38 kB  Pullay stress =        0.00 kB
